# The insertion of one atom for S1: CsZnCuF4

Its self-consistent runs, the preliminary ones and those for corrections included. Energies and band edges depend on the cutoff and k-points, and different programs and functionals share no zero
| Program | Functional | Cutoff (eV) | Cell | Å³/atom | k-points | Energy (eV) | Pressure (GPa) | Largest force (eV/Å) |
| --- | --- | --- | --- | --- | --- | --- | --- | --- |
| VASP | r2scan+rvv10 | 600 | Cs4Cu4Zn4F16Li1 | 16.447 | 6 | −296.19374 | 1.094 | 0.7184 |
| VASP | r2scan+rvv10 (spin) | 600 | Cs4Cu4Zn4F16Li1 | 16.447 | 6 | −296.26657 | 1.109 | 0.7203 |
| VASP | r2scan+rvv10 (spin) | 600 | Cs4Cu4Zn4F16Li1 | 16.447 | 6 | −296.26657 | 1.091 | 0.7190 |
| VASP | r2scan+rvv10 (spin) | 600 | Cs4Cu4Zn4F16Li1 | 16.307 | 6 | −296.50556 | 0.080 | 0.0347 |
| VASP | r2scan+rvv10 | 600 | Cs4Cu4Zn4F16Li1 | 16.260 | 5 | −296.25788 | 0.829 | 0.7509 |
| VASP | r2scan+rvv10 (spin) | 600 | Cs4Cu4Zn4F16Li1 | 16.260 | 5 | −296.32160 | 0.820 | 0.7499 |
| VASP | r2scan+rvv10 (spin) | 600 | Cs4Cu4Zn4F16Li1 | 16.260 | 5 | −296.32160 | 0.839 | 0.7499 |
| VASP | r2scan+rvv10 (spin) | 600 | Cs4Cu4Zn4F16Li1 | 16.125 | 5 | −296.61324 | −0.020 | 0.0207 |
| VASP | r2scan+rvv10 (spin) | 600 | Cs4Cu4Zn4F16Li1 | 16.119 | 5 | −296.61377 | 0.005 | 0.0200 |
| VASP | r2scan+rvv10 (spin) | 600 | Cs4Cu4Zn4F16Li1 | 16.130 | 5 | −296.61361 | −0.016 | 0.0378 |
| VASP | r2scan+rvv10 (spin) | 600 | Cs4Cu4Zn4F16Li1 | 16.133 | 5 | −296.61355 | −0.018 | 0.0377 |
| VASP | r2scan+rvv10 (spin) | 600 | Cs4Cu4Zn4F16Li1 | 16.119 | 5 | −296.61420 | −0.010 | 0.0111 |
| VASP | r2scan+rvv10 (spin) | 600 | Cs4Cu4Zn4F16Li1 | 16.119 | 10 | −296.61480 | 0.038 | 0.0115 |
| VASP | r2scan+rvv10 | 600 | Cs4Cu4Zn4F16 | 16.061 | 5 | −291.54600 | −0.008 | 0.0035 |
| VASP | r2scan+rvv10 | 600 | Cs4Cu4Zn4F16 | 16.061 | 10 | −291.54624 | 0.064 | 0.0036 |
| VASP | r2scan+rvv10 (spin) | 600 | Cs4Cu4Zn4F16 | 16.095 | 5 | −291.54418 | 0.084 | 0.0368 |
| VASP | r2scan+rvv10 (spin) | 600 | Cs4Cu4Zn4F16 | 16.110 | 5 | −291.54532 | −0.058 | 0.0075 |
| VASP | r2scan+rvv10 | 600 | Cs4Cu4Zn4F16 | 16.110 | 10 | −291.54665 | −0.030 | 0.0065 |
